# Ordering by a cluster expansion and Monte Carlo: TaVCu18As3PO24

DFT here is VASP in r²SCAN+rVV10.

## The cells

The lattice of TaVCu18As3PO24 (F2), in its primitive cell (Å, degrees and fractional coordinates), with the shared sites' fillings P 0.167, V 0.167, As 0.5, Ta 0.167
C2/c; a 4.788, b 5.623, c 8.639, α 80.0, β 106.1, γ 115.2
P/V/As/Ta 0.415 0.750 0.250
P/V/As/Ta 0.585 0.250 0.750
Cu 0.277 0.108 0.394
Cu 0.225 0.608 0.894
Cu 0.723 0.892 0.606
Cu 0.775 0.392 0.106
Cu 0.000 0.500 0.500
Cu 0.000 0.000 0.000
O 0.911 0.520 0.701
O 0.690 0.980 0.799
O 0.089 0.480 0.299
O 0.310 0.020 0.201
O 0.732 0.809 0.405
O 0.268 0.191 0.595
O 0.517 0.691 0.095
O 0.483 0.309 0.905

The last line of VASP's OSZICAR on the fine mesh, in eV for the primitive cell
O1, 48 atoms: 1 F= -.49988864E+03 E0= -.49988864E+03  d E =-.458694E-60
O2, 48 atoms: 1 F= -.49981980E+03 E0= -.49981980E+03  d E =-.956445E-11
O3, 48 atoms: 1 F= -.49976043E+03 E0= -.49976043E+03  d E =-.255235E-11
O4, 48 atoms: 1 F= -.49972244E+03 E0= -.49972244E+03  d E =-.636179E-14
O5, 48 atoms: 1 F= -.49971083E+03 E0= -.49971083E+03  d E =-.114196E-24
O6, 48 atoms: 1 F= -.49970711E+03 E0= -.49970711E+03  d E =-.144573E-13
O7, 48 atoms: 1 F= -.49970169E+03 E0= -.49970169E+03  d E =-.502618E-14
O8, 48 atoms: 1 F= -.49967987E+03 E0= -.49967987E+03  d E =-.163812E-13
O9, 48 atoms: 1 F= -.49967429E+03 E0= -.49967429E+03  d E =-.462170E-17
O10, 48 atoms: 1 F= -.49967037E+03 E0= -.49967037E+03  d E =-.149266E-12
O11, 48 atoms: 1 F= -.49965066E+03 E0= -.49965066E+03  d E =-.314453E-11
F2-12, 48 atoms: 1 F= -.49964210E+03 E0= -.49964210E+03  d E =-.101678E-38
O13, 48 atoms: 1 F= -.49963827E+03 E0= -.49963827E+03  d E =-.518560E-41
O14, 48 atoms: 1 F= -.49963565E+03 E0= -.49963565E+03  d E =-.580565E-11
F2-3, 48 atoms: 1 F= -.49962510E+03 E0= -.49962510E+03  d E =-.297030E-13
F2-17, 48 atoms: 1 F= -.49954735E+03 E0= -.49954735E+03  d E =-.640533E-46
F2-1, 48 atoms: 1 F= -.49953841E+03 E0= -.49953841E+03  d E =-.212921E-47

Orderings in DFT, in meV per atom from the lowest. Those without an earlier name are named O with their rank
| Ordering | Atoms | Space group | Volume (Å³/atom) | Gap in r²SCAN+rVV10 (eV) | DFT | Predicted with it left out |
| --- | --- | --- | --- | --- | --- | --- |
| O1 | 48 | P1 | 11.43 | 0.721 | 0.00 | 3.28 |
| O2 | 48 | P1 | 11.40 | 0.641 | 1.43 | 3.77 |
| O3 | 48 | P1 | 11.44 | 0.504 | 2.67 | 1.08 |
| O4 | 48 | P1 | 11.45 | 0.593 | 3.46 | 2.82 |
| O5 | 48 | P1 | 11.44 | 0.626 | 3.70 | 3.78 |
| O6 | 48 | P1 | 11.45 | 0.601 | 3.78 | 3.42 |
| O7 | 48 | P1 | 11.44 | 0.616 | 3.89 | 4.22 |
| O8 | 48 | P1 | 11.43 | 0.639 | 4.35 | 3.79 |
| O9 | 48 | P1 | 11.45 | 0.566 | 4.47 | 5.01 |
| O10 | 48 | P1 | 11.43 | 0.626 | 4.55 | 4.45 |
| O11 | 48 | P1 | 11.44 | 0.646 | 4.96 | 4.85 |
| F2-12 | 48 | C2 | 11.46 | 0.658 | 5.14 | 3.95 |
| O13 | 48 | P1 | 11.47 | 0.584 | 5.22 | 4.58 |
| O14 | 48 | P1 | 11.48 | 0.564 | 5.27 | 5.42 |
| F2-3 | 48 | C2 | 11.44 | 0.596 | 5.49 | 4.85 |
| F2-17 | 48 | C2 | 11.45 | 0.620 | 7.11 | 8.18 |
| F2-1 | 48 | C2 | 11.44 | 0.660 | 7.30 | 5.40 |

## The lowest new orderings as DFT relaxed them

O1: a 5.256, b 8.918, c 12.195, α 74.4, β 86.8, γ 85.9
P 0.355 0.262 0.097
As 0.641 0.739 0.904
Cu 0.821 0.392 0.939
Cu 0.508 0.929 0.134
Cu 0.177 0.603 0.059
Cu 0.477 0.084 0.865
Cu 0.693 0.508 0.167
Cu 0.003 0.007 0.992
O 0.330 0.715 0.882
O 0.144 0.804 0.088
O 0.640 0.277 0.116
O 0.848 0.202 0.898
O 0.254 0.411 0.007
O 0.765 0.576 0.001
O 0.330 0.118 0.053
O 0.655 0.900 0.952
V 0.016 0.240 0.765
As 0.340 0.748 0.579
Cu 0.482 0.409 0.606
Cu 0.160 0.910 0.802
Cu 0.869 0.570 0.733
Cu 0.157 0.084 0.534
Cu 0.317 0.476 0.838
Cu 0.687 0.994 0.662
O 0.025 0.731 0.562
O 0.827 0.757 0.783
O 0.336 0.273 0.778
O 0.495 0.229 0.548
O 0.898 0.405 0.661
O 0.445 0.582 0.677
O 0.971 0.082 0.708
O 0.372 0.910 0.626
As 0.672 0.250 0.424
Ta 0.977 0.758 0.233
Cu 0.141 0.428 0.268
Cu 0.852 0.914 0.471
Cu 0.524 0.585 0.401
Cu 0.835 0.093 0.197
Cu 0.002 0.494 0.506
Cu 0.323 0.012 0.340
O 0.630 0.734 0.222
O 0.519 0.767 0.456
O 0.988 0.266 0.438
O 0.189 0.250 0.207
O 0.563 0.415 0.326
O 0.101 0.585 0.349
O 0.637 0.088 0.377
O 0.041 0.928 0.291
Energy 0.00 meV per atom.

O2: a 5.242, b 8.897, c 12.202, α 74.7, β 87.0, γ 86.4
As 0.690 0.758 0.930
Ta 0.315 0.254 0.070
Cu 0.171 0.588 0.035
Cu 0.863 0.082 0.236
Cu 0.850 0.416 0.967
Cu 0.155 0.898 0.770
Cu 0.657 0.516 0.178
Cu 0.034 0.000 0.005
O 0.483 0.301 0.926
O 0.970 0.221 0.056
O 0.507 0.742 0.052
O 0.004 0.778 0.951
O 0.666 0.599 0.881
O 0.372 0.424 0.130
O 0.571 0.920 0.833
O 0.447 0.082 0.185
V 0.349 0.743 0.597
As 0.975 0.242 0.736
Cu 0.815 0.587 0.695
Cu 0.507 0.104 0.893
Cu 0.493 0.414 0.633
Cu 0.816 0.908 0.436
Cu 0.333 0.506 0.828
Cu 0.654 0.985 0.666
O 0.160 0.259 0.615
O 0.661 0.223 0.715
O 0.183 0.706 0.730
O 0.672 0.775 0.608
O 0.302 0.584 0.540
O 0.999 0.404 0.784
O 0.226 0.907 0.494
O 0.090 0.079 0.834
P 0.001 0.750 0.259
As 0.669 0.251 0.409
Cu 0.482 0.589 0.367
Cu 0.199 0.073 0.564
Cu 0.180 0.420 0.304
Cu 0.474 0.925 0.105
Cu 0.014 0.497 0.495
Cu 0.334 0.994 0.340
O 0.848 0.270 0.286
O 0.352 0.234 0.393
O 0.837 0.734 0.370
O 0.287 0.763 0.276
O 0.969 0.603 0.216
O 0.702 0.414 0.457
O 0.908 0.900 0.169
O 0.774 0.085 0.506
Energy 1.43 meV per atom.

## Every temperature

Canonical Monte Carlo (mchammer), cooling 16 boxes of 12×12×6 cells with 1728 shared sites, for about 108 kept sweeps at each temperature. Energies are from the lowest ordering in DFT, and ± is the standard error over the boxes. Vibrations are left out. The random limit has 6.00 meV per atom (its height over that ordering's fitted energy varies by ± 1.13 over refits), and an entropy of 0.1553 k per atom, from which the rest is integrated. Its error grows on cooling, and can take it below zero
| T (K) | Energy (meV/atom) | Heat capacity (k per shared site) | Entropy (k/atom) | Free energy (meV/atom) |
| --- | --- | --- | --- | --- |
| 40000 | 5.94 ± 0.00 | 0.000 ± 0.000 | 0.1553 | −529.37 |
| 16000 | 5.89 ± 0.00 | 0.000 ± 0.000 | 0.1553 | −208.20 |
| 9000 | 5.85 ± 0.00 | 0.001 ± 0.000 | 0.1552 | −114.54 |
| 6000 | 5.79 ± 0.00 | 0.003 ± 0.000 | 0.1551 | −74.42 |
| 4000 | 5.71 ± 0.00 | 0.005 ± 0.000 | 0.1549 | −47.70 |
| 3000 | 5.62 ± 0.00 | 0.010 ± 0.001 | 0.1546 | −34.36 |
| 2400 | 5.53 ± 0.00 | 0.017 ± 0.001 | 0.1543 | −26.37 |
| 2000 | 5.44 ± 0.00 | 0.024 ± 0.001 | 0.1538 | −21.06 |
| 1700 | 5.35 ± 0.00 | 0.034 ± 0.002 | 0.1532 | −17.09 |
| 1450 | 5.25 ± 0.00 | 0.047 ± 0.002 | 0.1524 | −13.80 |
| 1200 | 5.09 ± 0.00 | 0.067 ± 0.003 | 0.1511 | −10.53 |
| 1050 | 4.96 ± 0.00 | 0.086 ± 0.006 | 0.1497 | −8.58 |
| 900 | 4.79 ± 0.00 | 0.115 ± 0.005 | 0.1476 | −6.66 |
| 780 | 4.60 ± 0.00 | 0.159 ± 0.006 | 0.1450 | −5.15 |
| 680 | 4.40 ± 0.00 | 0.210 ± 0.013 | 0.1417 | −3.91 |
| 600 | 4.18 ± 0.00 | 0.288 ± 0.011 | 0.1379 | −2.95 |
| 520 | 3.90 ± 0.00 | 0.374 ± 0.023 | 0.1320 | −2.01 |
| 450 | 3.52 ± 0.01 | 0.629 ± 0.043 | 0.1229 | −1.24 |
| 418 | 3.14 ± 0.02 | 0.853 ± 0.049 | 0.1127 | −0.92 |
| 402 | 2.88 ± 0.01 | 0.928 ± 0.082 | 0.1053 | −0.77 |
| 390 | 2.71 ± 0.01 | 1.048 ± 0.072 | 0.1004 | −0.66 |
| 370 | 2.49 ± 0.01 | 0.937 ± 0.046 | 0.0935 | −0.49 |
| 353 | 2.30 ± 0.01 | 0.834 ± 0.043 | 0.0875 | −0.36 |
| 340 | 2.18 ± 0.01 | 0.753 ± 0.035 | 0.0833 | −0.27 |
| 321 | 2.01 ± 0.00 | 0.732 ± 0.032 | 0.0775 | −0.13 |
| 300 | 1.84 ± 0.00 | 0.659 ± 0.039 | 0.0713 | 0.00 |
| 289 | 1.75 ± 0.00 | 0.590 ± 0.030 | 0.0677 | 0.07 |
| 273 | 1.64 ± 0.00 | 0.531 ± 0.032 | 0.0632 | 0.16 |
| 260 | 1.55 ± 0.01 | 0.581 ± 0.040 | 0.0589 | 0.23 |
| 225 | 1.34 ± 0.01 | 0.402 ± 0.031 | 0.0493 | 0.39 |
| 195 | 1.22 ± 0.01 | 0.246 ± 0.012 | 0.0425 | 0.51 |
| 170 | 1.13 ± 0.01 | 0.194 ± 0.015 | 0.0365 | 0.59 |
| 145 | 1.05 ± 0.00 | 0.184 ± 0.017 | 0.0310 | 0.67 |
| 125 | 0.99 ± 0.01 | 0.175 ± 0.023 | 0.0256 | 0.72 |
| 105 | 0.93 ± 0.01 | 0.183 ± 0.020 | 0.0196 | 0.76 |
| 90 | 0.89 ± 0.01 | 0.130 ± 0.017 | 0.0146 | 0.78 |
| 75 | 0.86 ± 0.01 | 0.100 ± 0.012 | 0.0107 | 0.79 |
| 62 | 0.84 ± 0.01 | 0.052 ± 0.013 | 0.0074 | 0.80 |
| 50 | 0.84 ± 0.01 | 0.022 ± 0.004 | 0.0056 | 0.81 |
| 40 | 0.83 ± 0.01 | 0.012 ± 0.004 | 0.0045 | 0.82 |

Order of P/V/As/Ta in those boxes. α is the Warren–Cowley parameter of a shell, with its number of neighbours: negative where unlike neighbours are commoner than by chance. The strongest wave's share of the occupations' variance, and the correlation beyond a quarter of the box along each axis (a root mean square), are near 0 without long-range order
| T (K) | α at 4.79 Å (2) | α at 4.80 Å (2) | α at 5.25 Å (2) | α at 5.62 Å (4) | α at 5.94 Å (2) | Strongest wave | Far along a | Far along b | Far along c |
| --- | --- | --- | --- | --- | --- | --- | --- | --- | --- |
| 40000 | −0.002 | −0.001 | −0.001 | −0.001 | 0.001 | 0.007 | 0.02 | 0.02 | 0.02 |
| 16000 | −0.003 | −0.001 | −0.004 | 0.002 | 0.000 | 0.007 | 0.01 | 0.02 | 0.02 |
| 9000 | −0.004 | −0.002 | −0.005 | 0.002 | 0.000 | 0.007 | 0.02 | 0.02 | 0.02 |
| 6000 | −0.005 | −0.004 | −0.008 | 0.005 | 0.000 | 0.007 | 0.01 | 0.02 | 0.02 |
| 4000 | −0.009 | −0.005 | −0.011 | 0.009 | 0.002 | 0.007 | 0.02 | 0.01 | 0.02 |
| 3000 | −0.010 | −0.006 | −0.016 | 0.010 | 0.005 | 0.007 | 0.02 | 0.02 | 0.02 |
| 2400 | −0.012 | −0.006 | −0.021 | 0.013 | 0.003 | 0.007 | 0.02 | 0.02 | 0.02 |
| 2000 | −0.016 | −0.009 | −0.025 | 0.015 | 0.008 | 0.007 | 0.02 | 0.02 | 0.02 |
| 1700 | −0.016 | −0.009 | −0.029 | 0.019 | 0.008 | 0.007 | 0.02 | 0.02 | 0.02 |
| 1450 | −0.020 | −0.012 | −0.035 | 0.022 | 0.011 | 0.007 | 0.02 | 0.02 | 0.02 |
| 1200 | −0.024 | −0.014 | −0.044 | 0.028 | 0.012 | 0.007 | 0.02 | 0.02 | 0.02 |
| 1050 | −0.027 | −0.018 | −0.050 | 0.033 | 0.016 | 0.007 | 0.02 | 0.01 | 0.02 |
| 900 | −0.032 | −0.014 | −0.057 | 0.040 | 0.020 | 0.007 | 0.02 | 0.02 | 0.02 |
| 780 | −0.039 | −0.018 | −0.066 | 0.048 | 0.023 | 0.008 | 0.02 | 0.02 | 0.02 |
| 680 | −0.042 | −0.018 | −0.074 | 0.058 | 0.027 | 0.008 | 0.02 | 0.02 | 0.02 |
| 600 | −0.044 | −0.017 | −0.081 | 0.070 | 0.029 | 0.009 | 0.02 | 0.02 | 0.02 |
| 520 | −0.048 | −0.016 | −0.092 | 0.088 | 0.035 | 0.010 | 0.02 | 0.02 | 0.02 |
| 450 | −0.033 | −0.009 | −0.101 | 0.125 | 0.041 | 0.016 | 0.02 | 0.02 | 0.02 |
| 418 | 0.020 | 0.002 | −0.100 | 0.184 | 0.048 | 0.035 | 0.02 | 0.03 | 0.06 |
| 402 | 0.070 | 0.013 | −0.094 | 0.230 | 0.057 | 0.056 | 0.03 | 0.05 | 0.12 |
| 390 | 0.098 | 0.020 | −0.090 | 0.259 | 0.063 | 0.069 | 0.03 | 0.06 | 0.16 |
| 370 | 0.139 | 0.033 | −0.084 | 0.298 | 0.075 | 0.085 | 0.05 | 0.07 | 0.22 |
| 353 | 0.166 | 0.041 | −0.080 | 0.331 | 0.085 | 0.105 | 0.06 | 0.09 | 0.26 |
| 340 | 0.185 | 0.049 | −0.077 | 0.352 | 0.093 | 0.113 | 0.06 | 0.10 | 0.29 |
| 321 | 0.210 | 0.058 | −0.072 | 0.380 | 0.105 | 0.126 | 0.07 | 0.11 | 0.32 |
| 300 | 0.230 | 0.067 | −0.068 | 0.410 | 0.117 | 0.133 | 0.08 | 0.11 | 0.35 |
| 289 | 0.240 | 0.074 | −0.066 | 0.424 | 0.125 | 0.143 | 0.08 | 0.13 | 0.37 |
| 273 | 0.251 | 0.080 | −0.064 | 0.443 | 0.136 | 0.151 | 0.09 | 0.13 | 0.40 |
| 260 | 0.261 | 0.087 | −0.061 | 0.460 | 0.146 | 0.159 | 0.09 | 0.14 | 0.43 |
| 225 | 0.279 | 0.101 | −0.056 | 0.495 | 0.170 | 0.166 | 0.10 | 0.15 | 0.49 |
| 195 | 0.285 | 0.112 | −0.053 | 0.516 | 0.196 | 0.169 | 0.11 | 0.15 | 0.52 |
| 170 | 0.284 | 0.123 | −0.052 | 0.532 | 0.215 | 0.173 | 0.11 | 0.15 | 0.54 |
| 145 | 0.282 | 0.137 | −0.051 | 0.546 | 0.241 | 0.176 | 0.11 | 0.16 | 0.56 |
| 125 | 0.282 | 0.151 | −0.049 | 0.560 | 0.265 | 0.176 | 0.11 | 0.16 | 0.58 |
| 105 | 0.278 | 0.167 | −0.048 | 0.574 | 0.298 | 0.176 | 0.11 | 0.16 | 0.60 |
| 90 | 0.276 | 0.179 | −0.047 | 0.585 | 0.321 | 0.176 | 0.10 | 0.16 | 0.62 |
| 75 | 0.277 | 0.188 | −0.045 | 0.592 | 0.334 | 0.177 | 0.10 | 0.16 | 0.63 |
| 62 | 0.276 | 0.194 | −0.045 | 0.596 | 0.345 | 0.178 | 0.10 | 0.16 | 0.64 |
| 50 | 0.275 | 0.196 | −0.045 | 0.600 | 0.349 | 0.179 | 0.10 | 0.15 | 0.64 |
| 40 | 0.275 | 0.199 | −0.044 | 0.601 | 0.351 | 0.179 | 0.10 | 0.15 | 0.64 |

The three sizes side by side, as 6×6×4 / 12×6×4 / 12×12×6 cells, with about 2667 / 1020 / 108 kept sweeps at each temperature. A larger box whose energy stays above a smaller one's may have fallen out of equilibrium, and its entropy is then too high
| T (K) | Energy (meV/atom) | Heat capacity (k per shared site) | Strongest wave of P/V/As/Ta |
| --- | --- | --- | --- |
| 40000 | 5.93 / 5.94 / 5.94 | 0.00 / 0.00 / 0.00 | 0.03 / 0.02 / 0.01 |
| 16000 | 5.89 / 5.90 / 5.89 | 0.00 / 0.00 / 0.00 | 0.03 / 0.02 / 0.01 |
| 9000 | 5.84 / 5.85 / 5.85 | 0.00 / 0.00 / 0.00 | 0.03 / 0.02 / 0.01 |
| 6000 | 5.79 / 5.79 / 5.79 | 0.00 / 0.00 / 0.00 | 0.03 / 0.02 / 0.01 |
| 4000 | 5.70 / 5.70 / 5.71 | 0.01 / 0.01 / 0.01 | 0.03 / 0.02 / 0.01 |
| 3000 | 5.62 / 5.62 / 5.62 | 0.01 / 0.01 / 0.01 | 0.03 / 0.02 / 0.01 |
| 2400 | 5.53 / 5.53 / 5.53 | 0.02 / 0.02 / 0.02 | 0.03 / 0.02 / 0.01 |
| 2000 | 5.45 / 5.45 / 5.44 | 0.02 / 0.02 / 0.02 | 0.03 / 0.02 / 0.01 |
| 1700 | 5.35 / 5.35 / 5.35 | 0.03 / 0.04 / 0.03 | 0.03 / 0.02 / 0.01 |
| 1450 | 5.24 / 5.25 / 5.25 | 0.05 / 0.05 / 0.05 | 0.03 / 0.02 / 0.01 |
| 1200 | 5.09 / 5.09 / 5.09 | 0.07 / 0.07 / 0.07 | 0.03 / 0.02 / 0.01 |
| 1050 | 4.96 / 4.96 / 4.96 | 0.09 / 0.09 / 0.09 | 0.03 / 0.02 / 0.01 |
| 900 | 4.79 / 4.79 / 4.79 | 0.13 / 0.12 / 0.11 | 0.03 / 0.02 / 0.01 |
| 780 | 4.61 / 4.60 / 4.60 | 0.17 / 0.16 / 0.16 | 0.04 / 0.02 / 0.01 |
| 680 | 4.40 / 4.40 / 4.40 | 0.22 / 0.22 / 0.21 | 0.04 / 0.02 / 0.01 |
| 600 | 4.19 / 4.19 / 4.18 | 0.27 / 0.27 / 0.29 | 0.04 / 0.02 / 0.01 |
| 520 | 3.91 / 3.91 / 3.90 | 0.37 / 0.39 / 0.37 | 0.04 / 0.03 / 0.01 |
| 450 | 3.59 / 3.54 / 3.52 | 0.48 / 0.65 / 0.63 | 0.05 / 0.03 / 0.02 |
| 418 | 3.41 / 3.24 / 3.14 | 0.61 / 1.18 / 0.85 | 0.06 / 0.05 / 0.03 |
| 402 | 3.28 / 2.97 / 2.88 | 0.68 / 1.61 / 0.93 | 0.06 / 0.09 / 0.06 |
| 390 | 3.20 / 2.75 / 2.71 | 0.72 / 1.60 / 1.05 | 0.06 / 0.12 / 0.07 |
| 370 | 3.04 / 2.43 / 2.49 | 0.80 / 1.20 / 0.94 | 0.07 / 0.17 / 0.09 |
| 353 | 2.90 / 2.23 / 2.30 | 0.82 / 1.12 / 0.83 | 0.08 / 0.20 / 0.10 |
| 340 | 2.78 / 2.08 / 2.18 | 0.89 / 0.95 / 0.75 | 0.09 / 0.23 / 0.11 |
| 321 | 2.61 / 1.89 / 2.01 | 0.94 / 0.85 / 0.73 | 0.10 / 0.25 / 0.13 |
| 300 | 2.38 / 1.71 / 1.84 | 0.84 / 0.78 / 0.66 | 0.12 / 0.28 / 0.13 |
| 289 | 2.29 / 1.60 / 1.75 | 0.85 / 0.76 / 0.59 | 0.13 / 0.30 / 0.14 |
| 273 | 2.13 / 1.49 / 1.64 | 0.83 / 0.73 / 0.53 | 0.15 / 0.31 / 0.15 |
| 260 | 2.00 / 1.39 / 1.55 | 0.91 / 0.60 / 0.58 | 0.18 / 0.33 / 0.16 |
| 225 | 1.71 / 1.19 / 1.34 | 0.75 / 0.46 / 0.40 | 0.24 / 0.35 / 0.17 |
| 195 | 1.42 / 1.07 / 1.22 | 0.44 / 0.31 / 0.25 | 0.35 / 0.36 / 0.17 |
| 170 | 1.32 / 0.99 / 1.13 | 0.25 / 0.22 / 0.19 | 0.37 / 0.37 / 0.17 |
| 145 | 1.25 / 0.93 / 1.05 | 0.23 / 0.21 / 0.18 | 0.37 / 0.36 / 0.18 |
| 125 | 1.20 / 0.88 / 0.99 | 0.25 / 0.22 / 0.18 | 0.37 / 0.36 / 0.18 |
| 105 | 1.15 / 0.83 / 0.93 | 0.24 / 0.19 / 0.18 | 0.37 / 0.36 / 0.18 |
| 90 | 1.10 / 0.80 / 0.89 | 0.26 / 0.18 / 0.13 | 0.36 / 0.36 / 0.18 |
| 75 | 1.07 / 0.77 / 0.86 | 0.15 / 0.12 / 0.10 | 0.36 / 0.36 / 0.18 |
| 62 | 1.05 / 0.76 / 0.84 | 0.05 / 0.07 / 0.05 | 0.36 / 0.36 / 0.18 |
| 50 | 1.05 / 0.75 / 0.84 | 0.01 / 0.04 / 0.02 | 0.36 / 0.36 / 0.18 |
| 40 | 1.05 / 0.75 / 0.83 | 0.00 / 0.02 / 0.01 | 0.36 / 0.36 / 0.18 |
